# Powder patterns and thermal motion: LiInAgAuI6, polymorph S134

DFT here is VASP in r²SCAN+rVV10.

The nominal charges in LiInAgAuI6 are Li +1, In +3, Ag +1, Au +1 and I -1.

Conventional cell of polymorph S134 at 300 K, from DFT's static cell and the learned potential's expansion by zero-point and thermal motion together
| Space group | a (Å) | b | c | α (°) | β | γ |
| --- | --- | --- | --- | --- | --- | --- |
| P1 | 8.055 | 11.468 | 17.963 | 93.6 | 97.9 | 109.9 |

Its highest X-ray peaks from 2θ = 3.1° to 70°, simulated for a wavelength of 1.5406 Å and lines 0.12° wide, each given by the reflection that adds the most at its top, and how far the learned potential's own cell would shift that
| h k l | d (Å) | 2θ (°) | Peak's height (highest = 100) | Shift in 2θ (°) |
| --- | --- | --- | --- | --- |
| 0 0 1 | 17.666 | 5.00 | 56 | 0.05 |
| 1 −1 1 | 6.685 | 13.23 | 27 | 0.23 |
| 2 0 −2 | 3.669 | 24.24 | 100 | 0.22 |
| 1 1 3 | 3.633 | 24.49 | 100 | 0.15 |
| 1 −5 3 | 2.184 | 41.30 | 22 | 0.25 |
| 0 4 4 | 2.179 | 41.41 | 26 | 0.16 |

Mean square displacements in S134 at 300 K, in the learned potential (Å²)
| Li | Ag | In | I | Au |
| --- | --- | --- | --- | --- |
| 0.0538 | 0.0513 | 0.0335 | 0.0413 | 0.0442 |

Limits and warnings
Texture, absorption, anomalous scattering and diffuse scattering are left out.
Neutrons are strongly absorbed by natural In, and that absorption is left out.
In S134 69% of the rms force at 600 K isn't harmonic, so its values at that temperature and above are rough.
For Ag in S134 55% of the rms force isn't harmonic at 300 K, so that element's motion is rough from there.
No separate long-range electric term is added to the phonons, so the splitting of longitudinal from transverse optical modes is missing at Γ and rough near it.
